# Searches of neighbouring compositions: Ba5Mg4Br18

DFT here is VASP in r²SCAN+rVV10. “The potential” is a learned interatomic potential.

Ba4MgBr10, as DFT relaxed it:
P-1; a 9.183, b 10.929, c 11.038, α 97.3, β 99.1, γ 108.4
Ba 2i 0.294 0.789 0.849
Ba 2i 0.725 0.743 0.141
Ba 2i 0.290 0.326 0.387
Ba 2i 0.706 0.224 0.660
Mg 1c 0.000 0.500 0.000
Mg 1b 0.000 0.000 0.500
Br 2i 0.318 0.647 0.582
Br 2i 0.948 0.538 0.762
Br 2i 0.336 0.192 0.129
Br 2i 0.510 0.593 0.318
Br 2i 0.305 0.548 0.990
Br 2i 0.688 0.942 0.505
Br 2i 0.938 0.244 0.930
Br 2i 0.048 0.941 0.731
Br 2i 0.951 0.753 0.410
Br 2i 0.496 0.912 0.148
Ba has 8 or 9 Br at 3.16–3.78 Å; Mg has 6 Br at 2.63–2.74 Å.

The relaxation of Ba4MgBr10 on the coarser k-mesh, printed by the script:
step   energy/eV  volume/Å³  force/(eV/Å)  pressure/GPa  cycles
   1  -559.24088   1004.763        0.0711         0.538       9
   2  -559.25587   1024.984         0.065         0.035      11
   3  -559.27032   1019.693        0.0061         0.007      10

VASP's OSZICAR for Ba4MgBr10, on the final 3×3×2 k-mesh:
       N       E                     dE             d eps       ncg     rms          rms(c)
DAV:   1    -0.559299226571E+03   -0.55930E+03   -0.70220E+00  3464   0.872E+00    0.188E+00
DAV:   2    -0.559311235106E+03   -0.12009E-01   -0.56141E-01  4888   0.356E+00    0.132E+00
DAV:   3    -0.559269149526E+03    0.42086E-01   -0.21197E-01  4032   0.103E+00    0.314E-01
DAV:   4    -0.559271545234E+03   -0.23957E-02   -0.36804E-02  4136   0.530E-01    0.220E-01
DAV:   5    -0.559271383564E+03    0.16167E-03   -0.19502E-03  4464   0.155E-01    0.113E-01
DAV:   6    -0.559271334088E+03    0.49476E-04   -0.66641E-04  3984   0.693E-02    0.266E-02
DAV:   7    -0.559271347047E+03   -0.12960E-04   -0.21370E-04  4840   0.384E-02    0.161E-02
DAV:   8    -0.559271343773E+03    0.32745E-05   -0.50745E-05  3520   0.204E-02
   1 F= -.55927134E+03 E0= -.55927134E+03  d E =-.827213E-15

Ba6MgBr14, as DFT relaxed it:
P-1; a 8.256, b 9.705, c 10.579, α 109.6, β 93.8, γ 115.0
Ba 2i 0.209 0.440 0.835
Ba 2i 0.491 0.020 0.772
Ba 2i 0.208 0.356 0.300
Mg 1b 0.000 0.000 0.500
Br 2i 0.209 0.811 0.913
Br 2i 0.800 0.399 0.841
Br 2i 0.924 0.241 0.495
Br 2i 0.649 0.789 0.380
Br 2i 0.634 0.725 0.988
Br 2i 0.906 0.030 0.743
Br 2i 0.397 0.626 0.624
Ba has 7 to 9 Br at 3.20–3.56 Å; Mg has 6 Br at 2.64–2.70 Å.

The relaxation of Ba6MgBr14 on the coarser k-mesh, printed by the script:
step   energy/eV  volume/Å³  force/(eV/Å)  pressure/GPa  cycles
   1  -401.75656    691.863        0.0656         0.588       9
   2  -401.76518    705.774        0.0729         0.078      12
   3  -401.78212    701.833        0.0164         0.001      10

VASP's OSZICAR for Ba6MgBr14, on the final 3×3×3 k-mesh:
       N       E                     dE             d eps       ncg     rms          rms(c)
DAV:   1    -0.401810850854E+03   -0.40181E+03   -0.50480E+00  3568   0.876E+00    0.163E+00
DAV:   2    -0.401815671235E+03   -0.48204E-02   -0.39649E-01  4912   0.285E+00    0.116E+00
DAV:   3    -0.401784412535E+03    0.31259E-01   -0.18729E-01  4184   0.118E+00    0.292E-01
DAV:   4    -0.401785302836E+03   -0.89030E-03   -0.35246E-02  4088   0.593E-01    0.199E-01
DAV:   5    -0.401785205035E+03    0.97801E-04   -0.18898E-03  4752   0.180E-01    0.115E-01
DAV:   6    -0.401784993615E+03    0.21142E-03   -0.11106E-03  4024   0.882E-02    0.221E-02
DAV:   7    -0.401785016728E+03   -0.23113E-04   -0.21090E-04  4456   0.495E-02    0.149E-02
DAV:   8    -0.401785017668E+03   -0.93987E-06   -0.34852E-05  3928   0.193E-02
   1 F= -.40178502E+03 E0= -.40178502E+03  d E =-.893366E-16

Ba3MgBr8, as DFT relaxed it:
P-1; a 8.622, b 9.755, c 10.140, α 111.9, β 93.2, γ 92.9
Ba 2i 0.338 0.408 0.696
Ba 2i 0.813 0.124 0.372
Ba 2i 0.786 0.164 0.906
Mg 2i 0.245 0.324 0.196
Br 2i 0.678 0.439 0.565
Br 2i 0.538 0.236 0.166
Br 2i 0.945 0.368 0.228
Br 2i 0.710 0.507 0.952
Br 2i 0.209 0.164 0.357
Br 2i 0.482 0.116 0.692
Br 2i 0.011 0.199 0.673
Br 2i 0.166 0.089 0.958
Ba has 8 Br at 3.16–3.55 Å; Mg has 6 Br at 2.65–2.70 Å.

The relaxation of Ba3MgBr8 on the coarser k-mesh, printed by the script:
step   energy/eV  volume/Å³  force/(eV/Å)  pressure/GPa  cycles
   1  -436.97378    776.256        0.0571         0.555       9
   2  -436.98587    791.881          0.06        -0.014      12
   3  -436.99666     787.72        0.0055             0      10

VASP's OSZICAR for Ba3MgBr8, on the final 3×3×3 k-mesh:
       N       E                     dE             d eps       ncg     rms          rms(c)
DAV:   1    -0.437014890349E+03   -0.43701E+03   -0.52509E+00  3960   0.855E+00    0.167E+00
DAV:   2    -0.437024788956E+03   -0.98986E-02   -0.39019E-01  5384   0.273E+00    0.115E+00
DAV:   3    -0.436998872911E+03    0.25916E-01   -0.16925E-01  4592   0.104E+00    0.297E-01
DAV:   4    -0.436999105274E+03   -0.23236E-03   -0.29757E-02  4600   0.533E-01    0.199E-01
DAV:   5    -0.436998885994E+03    0.21928E-03   -0.18519E-03  5200   0.151E-01    0.102E-01
DAV:   6    -0.436998875900E+03    0.10095E-04   -0.50164E-04  4504   0.615E-02    0.283E-02
DAV:   7    -0.436998883736E+03   -0.78362E-05   -0.22178E-04  5488   0.416E-02    0.179E-02
DAV:   8    -0.436998877095E+03    0.66411E-05   -0.48746E-05  4264   0.204E-02
   1 F= -.43699888E+03 E0= -.43699888E+03  d E =-.749132E-29

BaMg3Br8, as DFT relaxed it:
P-1; a 6.598, b 7.504, c 15.506, α 85.5, β 81.0, γ 66.9
Ba 2i 0.811 0.802 0.087
Mg 2i 0.207 0.549 0.559
Mg 2i 0.371 0.358 0.325
Mg 2i 0.965 0.251 0.204
Br 2i 0.045 0.657 0.407
Br 2i 0.712 0.055 0.255
Br 2i 0.626 0.565 0.289
Br 2i 0.258 0.956 0.104
Br 2i 0.210 0.457 0.175
Br 2i 0.227 0.608 0.937
Br 2i 0.878 0.850 0.641
Br 2i 0.536 0.251 0.477
Ba has 8 Br at 3.19–3.76 Å; Mg has 6 Br at 2.61–2.78 Å.

The relaxation of BaMg3Br8 on the coarser k-mesh, printed by the script:
step   energy/eV  volume/Å³  force/(eV/Å)  pressure/GPa  cycles
   1  -333.46006    690.057        0.0985         0.513       9
   2  -333.46215    703.931        0.0924         0.113      10
   3  -333.47697    697.496         0.005         0.019       9

VASP's OSZICAR for BaMg3Br8, on the final 4×4×2 k-mesh:
       N       E                     dE             d eps       ncg     rms          rms(c)
DAV:   1    -0.333540938781E+03   -0.33354E+03   -0.40891E+00  4544   0.784E+00    0.122E+00
DAV:   2    -0.333531070934E+03    0.98678E-02   -0.30119E-01  6848   0.266E+00    0.827E-01
DAV:   3    -0.333511223292E+03    0.19848E-01   -0.15346E-01  5464   0.988E-01    0.306E-01
DAV:   4    -0.333508993336E+03    0.22300E-02   -0.24734E-02  5864   0.580E-01    0.168E-01
DAV:   5    -0.333509022838E+03   -0.29502E-04   -0.10814E-03  5728   0.135E-01    0.926E-02
DAV:   6    -0.333508791643E+03    0.23119E-03   -0.89275E-04  5680   0.833E-02    0.175E-02
DAV:   7    -0.333508808323E+03   -0.16680E-04   -0.15821E-04  5768   0.416E-02    0.140E-02
DAV:   8    -0.333508811998E+03   -0.36749E-05   -0.25666E-05  4840   0.171E-02
   1 F= -.33350881E+03 E0= -.33350881E+03  d E =-.161929E-11

MgBr2, as DFT relaxed it:
P-3m1; a 3.825, b 3.825, c 6.273, α 90.0, β 90.0, γ 120.0
Mg 1a 0.000 0.000 0.000
Br 2d 0.333 0.667 0.239
Mg has 6 Br at 2.67 Å.

The relaxation of MgBr2 on the coarser k-mesh, printed by the script:
step  energy/eV  volume/Å³  force/(eV/Å)  pressure/GPa  cycles
   1  -35.29118     83.759        0.0008        -0.662       9
   2  -35.29744      82.09        0.0075        -0.438       7
   3  -35.29924     77.807        0.0164         0.276       9
   4  -35.30176     79.782        0.0007        -0.032       9
   5  -35.30188     79.479        0.0012         0.013       7

VASP's OSZICAR for MgBr2, on the final 7×7×4 k-mesh:
       N       E                     dE             d eps       ncg     rms          rms(c)
DAV:   1    -0.353129995439E+02   -0.35313E+02   -0.69893E-01  1824   0.260E+00    0.374E-01
DAV:   2    -0.353052838221E+02    0.77157E-02   -0.25569E-02  2496   0.482E-01    0.185E-01
DAV:   3    -0.353037919182E+02    0.14919E-02   -0.96862E-03  2192   0.238E-01    0.730E-02
DAV:   4    -0.353038008765E+02   -0.89583E-05   -0.43559E-04  2336   0.749E-02    0.227E-02
DAV:   5    -0.353037928579E+02    0.80186E-05   -0.75857E-05  2400   0.282E-02    0.502E-03
DAV:   6    -0.353037932843E+02   -0.42644E-06   -0.30646E-06  2224   0.547E-03
   1 F= -.35303793E+02 E0= -.35303793E+02  d E =-.729099E-13

The lowest states of the two searches for Ba3MgBr8, in the potential:
group   atoms  Å³/atom  meV/atom
P-1        24    32.34       0.0
P-1        24    32.34       0.0
P4/nbm     24    34.85       7.8
P4/nbm     24    34.85       7.8
C2/m       24    35.29       8.5
C2/m       24    35.29       8.5
Cmc21      24    31.80      10.2
Cmc21      24    31.80      10.2
P1         24    34.89      12.4
P1         24    34.90      12.4
P-1        24    33.15      12.4
P1         24    35.29      12.5

The lowest of them:
P-1; a 8.578, b 9.709, c 10.085, α 111.8, β 93.2, γ 92.8
Ba 2i 0.336 0.407 0.694
Ba 2i 0.814 0.125 0.370
Ba 2i 0.785 0.164 0.905
Mg 2i 0.245 0.325 0.195
Br 2i 0.678 0.439 0.565
Br 2i 0.540 0.239 0.167
Br 2i 0.945 0.368 0.227
Br 2i 0.709 0.506 0.953
Br 2i 0.209 0.165 0.356
Br 2i 0.481 0.115 0.692
Br 2i 0.011 0.197 0.672
Br 2i 0.166 0.089 0.958
Ba has 8 Br at 3.14–3.52 Å; Mg has 6 Br at 2.63–2.69 Å.

The lowest states of the two searches for Ba4MgBr10, in the potential:
group  atoms  Å³/atom  meV/atom
P-1       30    33.49       0.0
P-1       15    33.63       0.1
P-1       15    33.63       0.1
P-1       30    32.08       1.5
P-1       30    33.19       4.9
P-1       30    33.19       4.9
P21       30    32.60      12.5
P1        30    31.07      18.4
P-1       30    33.27      19.1
P-1       30    33.26      19.1
Cm        30    32.77      21.3
P-1       15    32.39      21.6

The lowest of them:
P-1; a 9.128, b 10.879, c 10.995, α 96.9, β 99.2, γ 108.5
Ba 2i 0.295 0.789 0.847
Ba 2i 0.726 0.743 0.140
Ba 2i 0.291 0.326 0.387
Ba 2i 0.706 0.223 0.660
Mg 1c 0.000 0.500 0.000
Mg 1b 0.000 0.000 0.500
Br 2i 0.319 0.646 0.581
Br 2i 0.948 0.537 0.761
Br 2i 0.336 0.191 0.131
Br 2i 0.511 0.595 0.319
Br 2i 0.305 0.548 0.990
Br 2i 0.688 0.942 0.506
Br 2i 0.936 0.244 0.931
Br 2i 0.049 0.940 0.730
Br 2i 0.950 0.753 0.410
Br 2i 0.496 0.911 0.146
Ba has 8 or 9 Br at 3.15–3.76 Å; Mg has 6 Br at 2.62–2.73 Å.

The lowest states of the two searches for Ba6MgBr14, in the potential:
group  atoms  Å³/atom  meV/atom
P-1       21    32.95       0.0
P-1       21    32.94       0.0
P1        42    32.14       6.8
Cm        42    32.38       7.7
P1        42    32.39       9.0
C2        21    36.11       9.1
P1        42    32.49       9.3
P1        42    32.38       9.6
P21/c     42    31.69      10.1
P-1       21    31.69      10.1
P-1       21    31.69      10.1
P1        42    32.09      10.2

The lowest of them:
P-1; a 8.262, b 9.674, c 10.494, α 66.7, β 85.8, γ 64.7
Ba 2i 0.235 0.557 0.835
Ba 2i 0.531 0.979 0.772
Ba 2i 0.141 0.649 0.297
Mg 1b 0.000 0.000 0.500
Br 2i 0.601 0.188 0.914
Br 2i 0.600 0.599 0.839
Br 2i 0.313 0.762 0.490
Br 2i 0.135 0.215 0.376
Br 2i 0.090 0.276 0.989
Br 2i 0.131 0.967 0.743
Br 2i 0.231 0.373 0.622
Ba has 7 to 9 Br at 3.19–3.53 Å; Mg has 6 Br at 2.62–2.69 Å.

The lowest states of the two searches for Ba5Mg2Br14, in the potential:
group  atoms  Å³/atom  meV/atom
C2/m      21    32.84       0.0
P-1       21    32.50       1.6
P-1       21    32.50       1.6
C2/c      42    34.36       6.0
P1        42    34.55       9.3
P-1       42    33.61      10.1
C2        21    35.14      11.0
C2/m      21    35.43      12.8
P21/m     42    32.88      13.3
Cm        21    32.41      14.2
P-1       21    34.51      17.8
P1        42    32.91      19.6

The lowest of them:
C2/m; a 27.299, b 5.470, c 9.408, α 90.0, β 101.0, γ 90.0
Ba 4i 0.333 0.000 0.114
Ba 4i 0.331 0.500 0.634
Ba 2b 0.000 0.500 0.000
Mg 4i 0.450 0.500 0.336
Br 4i 0.292 0.000 0.450
Br 4i 0.354 0.500 0.305
Br 4i 0.288 0.500 0.930
Br 4i 0.120 0.500 0.183
Br 4i 0.062 0.000 0.947
Br 4i 0.454 0.500 0.618
Br 4i 0.051 0.500 0.694
Ba has 8 Br at 3.22–3.54 Å; Mg has 6 Br at 2.59–2.75 Å.

The lowest states of the two searches for Ba2Mg3Br10, in the potential:
group  atoms  Å³/atom  meV/atom
P-1       15    29.77       0.0
P-1       15    29.77       0.0
P-1       15    29.17       1.3
P-1       15    29.19       1.3
P-1       45    29.47       2.4
P-1       30    29.21       3.2
P-1       30    29.21       3.4
P-1       30    29.21       3.4
P1        15    29.68       3.7
P-1       30    30.06       4.0
P-1       30    30.06       4.0
P1        30    29.87       4.1

The lowest of them:
P-1; a 7.273, b 7.588, c 8.885, α 86.6, β 74.8, γ 70.7
Ba 2i 0.381 0.407 0.807
Mg 2i 0.981 0.762 0.520
Mg 1a 0.000 0.000 0.000
Br 2i 0.725 0.562 0.548
Br 2i 0.394 0.799 0.933
Br 2i 0.047 0.258 0.175
Br 2i 0.047 0.227 0.776
Br 2i 0.279 0.907 0.444
Ba has 7 Br at 3.22–3.41 Å; Mg has 6 Br at 2.57–2.73 Å.

The lowest states of the two searches for BaMg3Br8, in the potential:
group  atoms  Å³/atom  meV/atom
P-1       24    28.75       0.0
P-1       24    29.38       8.1
P-1       48    29.40       8.1
P-1       24    28.28      15.6
P-1       24    29.71      18.2
P1        24    29.59      20.7
P-1       24    28.73      21.4
C2        24    29.51      21.8
P-1       24    29.04      22.6
C2        24    29.52      23.3
C2        24    29.53      23.3
P1        48    30.44      24.6

The lowest of them:
P-1; a 6.568, b 7.492, c 15.408, α 85.1, β 80.8, γ 67.3
Ba 2i 0.811 0.799 0.088
Mg 2i 0.207 0.549 0.558
Mg 2i 0.372 0.357 0.324
Mg 2i 0.968 0.248 0.204
Br 2i 0.048 0.655 0.406
Br 2i 0.712 0.054 0.256
Br 2i 0.630 0.563 0.288
Br 2i 0.258 0.956 0.102
Br 2i 0.213 0.455 0.174
Br 2i 0.223 0.609 0.937
Br 2i 0.879 0.849 0.640
Br 2i 0.533 0.252 0.478
Ba has 8 Br at 3.18–3.69 Å; Mg has 6 Br at 2.60–2.78 Å.

The lowest states of the two searches for BaMg4Br10, in the potential:
group  atoms  Å³/atom  meV/atom
P-1       60    28.86       0.0
P-1       30    28.81       0.1
P-1       30    29.03       7.7
P1        60    28.96       9.9
C2/m      15    30.31      13.6
C2/m      15    30.31      13.6
P21/m     30    30.20      13.6
P-1       30    29.16      15.0
P-1       30    28.79      16.1
P-1       30    29.25      23.7
P-1       30    29.16      25.4
P-1       30    28.38      30.2

The lowest of them:
P-1; a 7.709, b 13.972, c 16.828, α 91.9, β 96.6, γ 105.5
Ba 2i 0.189 0.658 0.426
Ba 2i 0.804 0.820 0.575
Mg 2i 0.471 0.588 0.723
Mg 2i 0.528 0.909 0.287
Mg 2i 0.329 0.701 0.911
Mg 2i 0.675 0.806 0.096
Mg 2i 0.982 0.589 0.729
Mg 2i 0.020 0.908 0.283
Mg 2i 0.828 0.700 0.915
Mg 2i 0.177 0.806 0.093
Br 2i 0.507 0.567 0.883
Br 2i 0.659 0.961 0.693
Br 2i 0.527 0.855 0.434
Br 2i 0.699 0.774 0.251
Br 2i 0.353 0.671 0.067
Br 2i 0.652 0.835 0.940
Br 2i 0.301 0.726 0.755
Br 2i 0.463 0.629 0.573
Br 2i 0.340 0.541 0.292
Br 2i 0.498 0.938 0.128
Br 2i 0.006 0.568 0.886
Br 2i 0.154 0.959 0.689
Br 2i 0.048 0.860 0.435
Br 2i 0.199 0.773 0.250
Br 2i 0.854 0.670 0.069
Br 2i 0.150 0.835 0.939
Br 2i 0.804 0.727 0.756
Br 2i 0.944 0.615 0.571
Br 2i 0.845 0.544 0.295
Br 2i 0.999 0.937 0.126
Ba has 7 or 8 Br at 3.15–3.68 Å; Mg has 6 Br at 2.60–2.76 Å.
